# Ordering by a cluster expansion and Monte Carlo: Si3SnGeO9

DFT here is VASP in r²SCAN+rVV10.

## The cells

The lattice of Si3SnGeO9 (F3), in its primitive cell (Å, degrees and fractional coordinates), with the shared sites' fillings Si 0.75, Ge 0.25
P1; a 4.942, b 8.444, c 11.014, α 69.4, β 87.6, γ 88.5
O 0.438 0.428 0.290
O 0.095 0.604 0.638
O 0.776 0.869 0.627
O 0.885 0.962 0.293
O 0.682 0.686 0.479
O 0.323 0.267 0.544
O 0.591 0.554 0.735
O 0.933 0.346 0.371
O 0.288 0.098 0.382
O 0.911 0.115 0.708
O 0.410 0.992 0.757
O 0.392 0.866 0.275
O 0.802 0.676 0.246
O 0.269 0.287 0.779
O 0.153 0.497 0.901
O 0.858 0.480 0.111
O 0.213 0.185 0.126
O 0.812 0.797 0.886
Si/Ge 0.734 0.939 0.749
Si/Ge 0.199 0.031 0.265
Si/Ge 0.757 0.480 0.256
Si/Ge 0.277 0.489 0.761
Si/Ge 0.693 0.799 0.325
Si/Ge 0.229 0.165 0.695
Si/Ge 0.785 0.681 0.619
Si/Ge 0.248 0.283 0.397
Sn 0.132 0.687 0.996
Sn 0.887 0.292 0.017

The last line of VASP's OSZICAR on the fine mesh, in eV for the primitive cell
F3-1, 28 atoms: 1 F= -.30179084E+03 E0= -.30179084E+03  d E =-.410225E-22
O2, 28 atoms: 1 F= -.30178035E+03 E0= -.30178035E+03  d E =-.194142E-12
O3, 28 atoms: 1 F= -.30177575E+03 E0= -.30177575E+03  d E =-.320018E-29
O4, 28 atoms: 1 F= -.30176672E+03 E0= -.30176672E+03  d E =-.193255E-23
O5, 28 atoms: 1 F= -.30176318E+03 E0= -.30176318E+03  d E =-.258411E-15
O6, 28 atoms: 1 F= -.30175969E+03 E0= -.30175969E+03  d E =-.195326E-23
O7, 28 atoms: 1 F= -.30175588E+03 E0= -.30175588E+03  d E =-.480437E-12
F3-83, 56 atoms: 1 F= -.60351096E+03 E0= -.60351096E+03  d E =-.394916E-15
O9, 28 atoms: 1 F= -.30175141E+03 E0= -.30175141E+03  d E =-.125215E-10
O10, 28 atoms: 1 F= -.30175110E+03 E0= -.30175110E+03  d E =-.213493E-21
F3-24, 56 atoms: 1 F= -.60349923E+03 E0= -.60349923E+03  d E =-.110960E-15
O12, 28 atoms: 1 F= -.30174771E+03 E0= -.30174771E+03  d E =-.391584E-20
O13, 28 atoms: 1 F= -.30174710E+03 E0= -.30174710E+03  d E =-.202056E-16
O14, 28 atoms: 1 F= -.30174480E+03 E0= -.30174480E+03  d E =-.850989E-19
O15, 28 atoms: 1 F= -.30173711E+03 E0= -.30173711E+03  d E =-.103137E-26
O16, 28 atoms: 1 F= -.30173246E+03 E0= -.30173246E+03  d E =-.404863E-18
O17, 28 atoms: 1 F= -.30172637E+03 E0= -.30172637E+03  d E =-.222474E-24
O18, 28 atoms: 1 F= -.30172079E+03 E0= -.30172079E+03  d E =-.341522E-32
O19, 28 atoms: 1 F= -.30170727E+03 E0= -.30170727E+03  d E =-.506981E-25
F3-197, 56 atoms: 1 F= -.60338360E+03 E0= -.60338360E+03  d E =-.191159E-11

Orderings in DFT, in meV per atom from the lowest. Those without an earlier name are named O with their rank
| Ordering | Atoms | Space group | Volume (Å³/atom) | Gap in r²SCAN+rVV10 (eV) | DFT | Predicted with it left out |
| --- | --- | --- | --- | --- | --- | --- |
| F3-1 | 28 | P1 | 15.13 | 3.377 | 0.00 | 0.12 |
| O2 | 28 | P1 | 14.95 | 3.614 | 0.37 | 0.29 |
| O3 | 28 | P1 | 15.09 | 3.342 | 0.54 | 0.03 |
| O4 | 28 | P1 | 15.07 | 3.525 | 0.86 | 0.55 |
| O5 | 28 | P1 | 15.04 | 3.530 | 0.99 | 1.16 |
| O6 | 28 | P1 | 14.99 | 3.569 | 1.11 | 1.04 |
| O7 | 28 | P1 | 14.98 | 3.535 | 1.25 | 1.35 |
| F3-83 | 56 | P1 | 14.98 | 3.597 | 1.26 | 1.25 |
| O9 | 28 | P1 | 14.97 | 3.511 | 1.41 | 1.52 |
| O10 | 28 | P1 | 15.00 | 3.546 | 1.42 | 1.52 |
| F3-24 | 56 | P1 | 15.06 | 3.546 | 1.47 | 1.40 |
| O12 | 28 | P1 | 14.98 | 3.428 | 1.54 | 1.36 |
| O13 | 28 | P1 | 14.93 | 3.383 | 1.56 | 1.89 |
| O14 | 28 | P1 | 14.91 | 3.332 | 1.64 | 1.77 |
| O15 | 28 | P1 | 15.02 | 3.511 | 1.92 | 1.78 |
| O16 | 28 | P1 | 14.97 | 3.572 | 2.09 | 2.48 |
| O17 | 28 | P1 | 15.00 | 3.410 | 2.30 | 2.73 |
| O18 | 28 | P1 | 14.91 | 3.577 | 2.50 | 2.31 |
| O19 | 28 | P1 | 14.91 | 3.551 | 2.98 | 3.44 |
| F3-197 | 56 | P1 | 15.03 | 3.511 | 3.54 | 2.99 |

## The lowest new orderings as DFT relaxed them

O2: a 4.892, b 8.342, c 10.982, α 69.2, β 87.3, γ 89.0
O 0.435 0.417 0.288
O 0.124 0.619 0.642
O 0.784 0.882 0.613
O 0.842 0.969 0.278
O 0.727 0.679 0.479
O 0.312 0.277 0.542
O 0.616 0.560 0.733
O 0.927 0.341 0.370
O 0.277 0.088 0.396
O 0.889 0.143 0.709
O 0.368 0.995 0.754
O 0.363 0.826 0.297
O 0.793 0.668 0.244
O 0.283 0.300 0.775
O 0.181 0.505 0.900
O 0.861 0.471 0.112
O 0.244 0.183 0.118
O 0.792 0.790 0.894
Ge 0.720 0.946 0.748
Ge 0.193 0.022 0.267
Si 0.752 0.471 0.254
Si 0.301 0.499 0.761
Si 0.683 0.787 0.326
Si 0.215 0.179 0.693
Si 0.812 0.687 0.616
Si 0.240 0.280 0.399
Sn 0.134 0.692 0.998
Sn 0.904 0.289 0.011
Energy 0.37 meV per atom.

O3: a 4.917, b 8.331, c 11.040, α 69.3, β 87.6, γ 88.9
O 0.442 0.429 0.283
O 0.104 0.589 0.644
O 0.801 0.868 0.615
O 0.884 0.964 0.294
O 0.712 0.674 0.477
O 0.328 0.289 0.534
O 0.598 0.557 0.731
O 0.934 0.358 0.367
O 0.275 0.103 0.386
O 0.856 0.141 0.702
O 0.357 0.966 0.749
O 0.387 0.861 0.292
O 0.792 0.683 0.240
O 0.283 0.282 0.792
O 0.175 0.503 0.901
O 0.868 0.480 0.112
O 0.229 0.178 0.133
O 0.793 0.788 0.894
Ge 0.715 0.934 0.746
Si 0.199 0.030 0.272
Si 0.757 0.485 0.251
Si 0.290 0.487 0.765
Si 0.694 0.797 0.327
Ge 0.208 0.172 0.690
Si 0.802 0.673 0.616
Si 0.246 0.293 0.392
Sn 0.140 0.696 0.995
Sn 0.905 0.288 0.019
Energy 0.54 meV per atom.

O4: a 4.901, b 8.362, c 11.020, α 69.3, β 87.5, γ 88.9
O 0.387 0.436 0.291
O 0.114 0.610 0.640
O 0.789 0.878 0.615
O 0.890 0.969 0.286
O 0.718 0.685 0.476
O 0.307 0.266 0.544
O 0.607 0.561 0.729
O 0.900 0.325 0.385
O 0.284 0.099 0.382
O 0.889 0.137 0.713
O 0.369 0.989 0.755
O 0.394 0.861 0.286
O 0.808 0.685 0.239
O 0.287 0.295 0.774
O 0.178 0.498 0.898
O 0.857 0.469 0.106
O 0.243 0.178 0.127
O 0.795 0.786 0.894
Ge 0.721 0.941 0.750
Si 0.208 0.030 0.266
Ge 0.736 0.474 0.256
Si 0.296 0.494 0.759
Si 0.703 0.801 0.323
Si 0.215 0.172 0.695
Si 0.806 0.685 0.615
Si 0.223 0.280 0.401
Sn 0.136 0.686 0.997
Sn 0.914 0.279 0.012
Energy 0.86 meV per atom.

O5: a 4.890, b 8.372, c 11.036, α 68.9, β 87.8, γ 88.9
O 0.416 0.438 0.272
O 0.116 0.620 0.646
O 0.765 0.874 0.624
O 0.844 0.967 0.280
O 0.721 0.682 0.481
O 0.320 0.293 0.546
O 0.611 0.549 0.734
O 0.889 0.330 0.367
O 0.289 0.072 0.404
O 0.913 0.120 0.703
O 0.414 0.005 0.751
O 0.367 0.825 0.293
O 0.803 0.667 0.249
O 0.261 0.295 0.780
O 0.181 0.503 0.902
O 0.856 0.483 0.107
O 0.241 0.189 0.126
O 0.811 0.803 0.878
Si 0.733 0.946 0.743
Ge 0.195 0.018 0.270
Si 0.742 0.477 0.249
Si 0.293 0.495 0.764
Si 0.686 0.785 0.328
Si 0.229 0.177 0.694
Si 0.802 0.684 0.620
Ge 0.235 0.282 0.397
Sn 0.134 0.697 0.994
Sn 0.903 0.291 0.015
Energy 0.99 meV per atom.

O6: a 4.877, b 8.348, c 11.046, α 69.1, β 87.6, γ 88.9
O 0.385 0.434 0.288
O 0.127 0.618 0.642
O 0.776 0.873 0.624
O 0.843 0.979 0.282
O 0.731 0.683 0.478
O 0.308 0.281 0.544
O 0.620 0.548 0.731
O 0.898 0.325 0.383
O 0.286 0.094 0.398
O 0.908 0.117 0.710
O 0.409 0.998 0.750
O 0.365 0.832 0.300
O 0.805 0.686 0.240
O 0.272 0.293 0.777
O 0.184 0.501 0.898
O 0.851 0.475 0.102
O 0.249 0.187 0.121
O 0.805 0.797 0.878
Si 0.731 0.942 0.745
Ge 0.196 0.029 0.270
Ge 0.735 0.475 0.253
Si 0.302 0.493 0.761
Si 0.688 0.795 0.327
Si 0.227 0.171 0.694
Si 0.812 0.683 0.618
Si 0.223 0.282 0.403
Sn 0.131 0.692 0.992
Sn 0.909 0.284 0.009
Energy 1.11 meV per atom.

O7: a 4.881, b 8.344, c 11.044, α 69.0, β 87.4, γ 89.0
O 0.430 0.425 0.290
O 0.150 0.638 0.628
O 0.760 0.868 0.622
O 0.839 0.974 0.283
O 0.734 0.677 0.477
O 0.303 0.284 0.544
O 0.665 0.531 0.732
O 0.922 0.350 0.369
O 0.271 0.094 0.401
O 0.895 0.114 0.704
O 0.394 0.993 0.745
O 0.359 0.831 0.303
O 0.786 0.679 0.241
O 0.255 0.278 0.784
O 0.185 0.505 0.908
O 0.852 0.480 0.112
O 0.243 0.189 0.125
O 0.790 0.795 0.876
Si 0.717 0.938 0.741
Ge 0.191 0.027 0.273
Si 0.747 0.480 0.253
Ge 0.314 0.493 0.761
Si 0.682 0.791 0.328
Si 0.214 0.168 0.692
Si 0.825 0.682 0.614
Si 0.235 0.288 0.401
Sn 0.116 0.703 0.993
Sn 0.902 0.291 0.016
Energy 1.25 meV per atom.

O9: a 4.895, b 8.340, c 11.007, α 69.1, β 87.4, γ 88.9
O 0.429 0.425 0.291
O 0.147 0.633 0.626
O 0.770 0.874 0.611
O 0.879 0.966 0.287
O 0.727 0.675 0.475
O 0.303 0.274 0.543
O 0.663 0.539 0.733
O 0.921 0.354 0.372
O 0.263 0.099 0.387
O 0.875 0.136 0.705
O 0.352 0.983 0.749
O 0.381 0.857 0.294
O 0.783 0.680 0.238
O 0.271 0.278 0.783
O 0.187 0.502 0.909
O 0.858 0.475 0.115
O 0.237 0.177 0.132
O 0.779 0.784 0.891
Ge 0.707 0.939 0.745
Si 0.197 0.028 0.271
Si 0.746 0.480 0.254
Ge 0.315 0.494 0.761
Si 0.693 0.796 0.325
Si 0.201 0.169 0.692
Si 0.825 0.683 0.611
Si 0.232 0.286 0.398
Sn 0.123 0.698 0.999
Sn 0.910 0.287 0.018
Energy 1.41 meV per atom.

O10: a 4.902, b 8.354, c 10.995, α 69.0, β 87.9, γ 88.9
O 0.417 0.439 0.273
O 0.106 0.611 0.644
O 0.781 0.881 0.614
O 0.894 0.956 0.286
O 0.705 0.681 0.479
O 0.318 0.283 0.546
O 0.601 0.563 0.733
O 0.889 0.328 0.370
O 0.295 0.074 0.390
O 0.889 0.144 0.706
O 0.368 0.994 0.754
O 0.397 0.854 0.277
O 0.808 0.666 0.248
O 0.280 0.295 0.780
O 0.176 0.501 0.902
O 0.860 0.476 0.110
O 0.235 0.180 0.134
O 0.797 0.792 0.894
Ge 0.720 0.947 0.748
Si 0.209 0.020 0.268
Si 0.743 0.475 0.250
Si 0.290 0.496 0.763
Si 0.701 0.790 0.324
Si 0.214 0.179 0.694
Si 0.797 0.686 0.617
Ge 0.235 0.278 0.395
Sn 0.139 0.692 0.999
Sn 0.908 0.286 0.017
Energy 1.42 meV per atom.

O12: a 4.883, b 8.336, c 11.039, α 69.2, β 87.5, γ 88.9
O 0.435 0.425 0.287
O 0.132 0.618 0.647
O 0.772 0.869 0.622
O 0.818 0.994 0.283
O 0.731 0.660 0.488
O 0.314 0.288 0.541
O 0.624 0.543 0.739
O 0.928 0.354 0.366
O 0.273 0.096 0.400
O 0.913 0.118 0.702
O 0.414 0.001 0.745
O 0.318 0.824 0.307
O 0.790 0.681 0.230
O 0.270 0.291 0.777
O 0.184 0.497 0.903
O 0.855 0.474 0.108
O 0.241 0.185 0.122
O 0.809 0.799 0.875
Si 0.734 0.942 0.741
Ge 0.177 0.031 0.273
Si 0.752 0.479 0.248
Si 0.304 0.490 0.766
Ge 0.669 0.791 0.330
Si 0.230 0.174 0.690
Si 0.814 0.676 0.623
Si 0.240 0.291 0.399
Sn 0.129 0.694 0.992
Sn 0.900 0.286 0.013
Energy 1.54 meV per atom.

O13: a 4.878, b 8.319, c 11.057, α 68.9, β 87.8, γ 88.9
O 0.427 0.434 0.283
O 0.151 0.624 0.629
O 0.768 0.860 0.621
O 0.872 0.970 0.294
O 0.730 0.672 0.477
O 0.314 0.294 0.536
O 0.667 0.523 0.733
O 0.920 0.362 0.367
O 0.263 0.105 0.391
O 0.853 0.118 0.699
O 0.375 0.964 0.746
O 0.375 0.858 0.302
O 0.779 0.690 0.237
O 0.255 0.267 0.799
O 0.194 0.503 0.911
O 0.856 0.487 0.110
O 0.232 0.180 0.138
O 0.795 0.792 0.875
Si 0.708 0.929 0.740
Si 0.192 0.032 0.277
Si 0.745 0.491 0.249
Ge 0.316 0.486 0.766
Si 0.690 0.799 0.328
Ge 0.202 0.162 0.690
Si 0.826 0.673 0.614
Si 0.234 0.297 0.394
Sn 0.126 0.706 0.992
Sn 0.908 0.290 0.021
Energy 1.56 meV per atom.

O14: a 4.882, b 8.329, c 11.047, α 68.4, β 87.6, γ 88.8
O 0.419 0.429 0.288
O 0.189 0.647 0.630
O 0.748 0.888 0.609
O 0.874 0.965 0.291
O 0.738 0.659 0.472
O 0.293 0.280 0.543
O 0.682 0.515 0.746
O 0.912 0.357 0.368
O 0.255 0.099 0.392
O 0.884 0.117 0.708
O 0.384 0.991 0.747
O 0.376 0.855 0.303
O 0.772 0.687 0.232
O 0.252 0.277 0.784
O 0.192 0.496 0.914
O 0.844 0.480 0.110
O 0.235 0.177 0.137
O 0.789 0.786 0.867
Si 0.708 0.942 0.738
Si 0.193 0.028 0.277
Si 0.736 0.485 0.250
Ge 0.327 0.488 0.768
Si 0.691 0.794 0.325
Si 0.204 0.168 0.692
Ge 0.835 0.683 0.614
Si 0.224 0.290 0.398
Sn 0.110 0.701 0.990
Sn 0.906 0.283 0.022
Energy 1.64 meV per atom.

O15: a 4.912, b 8.361, c 10.999, α 68.7, β 87.5, γ 88.8
O 0.431 0.419 0.288
O 0.161 0.634 0.641
O 0.759 0.898 0.604
O 0.884 0.956 0.289
O 0.725 0.661 0.474
O 0.304 0.270 0.541
O 0.632 0.541 0.748
O 0.924 0.348 0.368
O 0.266 0.093 0.387
O 0.879 0.145 0.710
O 0.358 0.995 0.758
O 0.387 0.854 0.292
O 0.782 0.675 0.236
O 0.271 0.301 0.772
O 0.182 0.497 0.904
O 0.855 0.471 0.111
O 0.233 0.173 0.131
O 0.792 0.785 0.886
Ge 0.709 0.950 0.746
Si 0.199 0.023 0.271
Si 0.746 0.475 0.252
Si 0.310 0.496 0.766
Si 0.696 0.789 0.324
Si 0.204 0.179 0.692
Ge 0.817 0.687 0.616
Si 0.234 0.281 0.396
Sn 0.128 0.690 0.996
Sn 0.907 0.283 0.016
Energy 1.92 meV per atom.

O16: a 4.879, b 8.355, c 11.056, α 68.6, β 87.8, γ 88.8
O 0.377 0.439 0.287
O 0.168 0.632 0.643
O 0.753 0.891 0.613
O 0.880 0.968 0.292
O 0.736 0.664 0.473
O 0.299 0.275 0.542
O 0.640 0.527 0.746
O 0.890 0.331 0.382
O 0.273 0.100 0.388
O 0.897 0.119 0.711
O 0.399 0.998 0.753
O 0.383 0.856 0.299
O 0.792 0.694 0.231
O 0.261 0.294 0.775
O 0.190 0.492 0.904
O 0.845 0.475 0.101
O 0.239 0.176 0.134
O 0.805 0.789 0.868
Si 0.720 0.945 0.741
Si 0.201 0.029 0.274
Ge 0.726 0.480 0.250
Si 0.314 0.489 0.766
Si 0.698 0.797 0.325
Si 0.216 0.172 0.693
Ge 0.820 0.683 0.619
Si 0.215 0.285 0.400
Sn 0.125 0.690 0.990
Sn 0.912 0.278 0.015
Energy 2.09 meV per atom.

O17: a 4.890, b 8.350, c 11.039, α 68.8, β 88.2, γ 88.9
O 0.416 0.448 0.267
O 0.110 0.602 0.646
O 0.779 0.866 0.624
O 0.887 0.961 0.292
O 0.709 0.678 0.480
O 0.327 0.303 0.538
O 0.606 0.545 0.734
O 0.888 0.338 0.365
O 0.291 0.081 0.394
O 0.868 0.124 0.700
O 0.392 0.974 0.751
O 0.391 0.857 0.284
O 0.803 0.676 0.245
O 0.265 0.283 0.796
O 0.183 0.503 0.904
O 0.859 0.488 0.106
O 0.230 0.184 0.139
O 0.812 0.801 0.879
Si 0.722 0.937 0.743
Si 0.204 0.024 0.273
Si 0.742 0.486 0.245
Si 0.292 0.488 0.768
Si 0.698 0.794 0.327
Ge 0.216 0.170 0.693
Si 0.800 0.675 0.620
Ge 0.236 0.289 0.391
Sn 0.141 0.700 0.993
Sn 0.906 0.291 0.019
Energy 2.30 meV per atom.

O18: a 4.880, b 8.348, c 11.012, α 68.6, β 87.6, γ 88.9
O 0.426 0.419 0.286
O 0.170 0.640 0.644
O 0.753 0.896 0.613
O 0.838 0.966 0.283
O 0.739 0.662 0.477
O 0.303 0.282 0.540
O 0.640 0.533 0.749
O 0.919 0.344 0.366
O 0.269 0.088 0.400
O 0.899 0.125 0.710
O 0.400 0.006 0.754
O 0.358 0.823 0.305
O 0.782 0.673 0.238
O 0.260 0.302 0.773
O 0.185 0.499 0.904
O 0.848 0.476 0.107
O 0.241 0.182 0.123
O 0.803 0.796 0.870
Si 0.720 0.951 0.742
Ge 0.189 0.020 0.273
Si 0.743 0.475 0.250
Si 0.313 0.496 0.767
Si 0.682 0.783 0.327
Si 0.218 0.179 0.692
Ge 0.822 0.688 0.620
Si 0.232 0.282 0.398
Sn 0.121 0.695 0.992
Sn 0.900 0.286 0.013
Energy 2.50 meV per atom.

O19: a 4.881, b 8.310, c 11.033, α 69.0, β 87.3, γ 88.8
O 0.433 0.429 0.287
O 0.133 0.616 0.647
O 0.776 0.873 0.610
O 0.854 0.990 0.287
O 0.734 0.655 0.486
O 0.312 0.280 0.540
O 0.626 0.546 0.738
O 0.925 0.357 0.369
O 0.269 0.102 0.387
O 0.887 0.140 0.702
O 0.366 0.990 0.748
O 0.336 0.845 0.303
O 0.791 0.684 0.227
O 0.280 0.291 0.775
O 0.190 0.494 0.904
O 0.862 0.470 0.112
O 0.241 0.173 0.132
O 0.795 0.785 0.888
Ge 0.720 0.941 0.743
Si 0.185 0.031 0.273
Si 0.751 0.481 0.249
Si 0.308 0.489 0.765
Ge 0.681 0.795 0.328
Si 0.214 0.176 0.689
Si 0.817 0.675 0.620
Si 0.238 0.291 0.396
Sn 0.136 0.691 0.995
Sn 0.912 0.280 0.017
Energy 2.98 meV per atom.

## Every temperature

Canonical Monte Carlo (mchammer), cooling 16 boxes of 12×4×4 cells with 1536 shared sites, for about 146 kept sweeps at each temperature. Energies are from the lowest ordering in DFT, and ± is the standard error over the boxes. Vibrations are left out. The random limit has 2.51 meV per atom (± 0.24 over refits, in its height over the lowest ordering's fitted energy), and an entropy of 0.1607 k per atom, from which the rest is integrated. Its error grows on cooling, and can take it below zero
| T (K) | Energy (meV/atom) | Heat capacity (k per shared site) | Entropy (k/atom) | Free energy (meV/atom) |
| --- | --- | --- | --- | --- |
| 40000 | 2.51 ± 0.00 | 0.000 ± 0.000 | 0.1607 | −551.30 |
| 16000 | 2.49 ± 0.00 | 0.000 ± 0.000 | 0.1607 | −219.02 |
| 9000 | 2.46 ± 0.00 | 0.000 ± 0.000 | 0.1606 | −122.12 |
| 6000 | 2.44 ± 0.00 | 0.001 ± 0.000 | 0.1606 | −80.60 |
| 4000 | 2.40 ± 0.00 | 0.001 ± 0.000 | 0.1605 | −52.92 |
| 3000 | 2.36 ± 0.00 | 0.002 ± 0.000 | 0.1604 | −39.10 |
| 2400 | 2.32 ± 0.00 | 0.003 ± 0.000 | 0.1602 | −30.81 |
| 2000 | 2.28 ± 0.00 | 0.004 ± 0.000 | 0.1600 | −25.29 |
| 1700 | 2.24 ± 0.00 | 0.006 ± 0.000 | 0.1597 | −21.16 |
| 1450 | 2.20 ± 0.00 | 0.008 ± 0.000 | 0.1594 | −17.72 |
| 1200 | 2.14 ± 0.00 | 0.012 ± 0.000 | 0.1589 | −14.29 |
| 1050 | 2.09 ± 0.00 | 0.015 ± 0.001 | 0.1584 | −12.24 |
| 900 | 2.02 ± 0.00 | 0.020 ± 0.001 | 0.1575 | −10.20 |
| 780 | 1.95 ± 0.00 | 0.027 ± 0.001 | 0.1566 | −8.57 |
| 680 | 1.88 ± 0.00 | 0.034 ± 0.001 | 0.1554 | −7.23 |
| 600 | 1.79 ± 0.00 | 0.046 ± 0.001 | 0.1539 | −6.16 |
| 520 | 1.70 ± 0.00 | 0.056 ± 0.002 | 0.1519 | −5.11 |
| 450 | 1.59 ± 0.00 | 0.070 ± 0.002 | 0.1493 | −4.20 |
| 390 | 1.47 ± 0.00 | 0.088 ± 0.003 | 0.1461 | −3.44 |
| 340 | 1.35 ± 0.00 | 0.114 ± 0.004 | 0.1420 | −2.81 |
| 300 | 1.22 ± 0.00 | 0.149 ± 0.004 | 0.1373 | −2.33 |
| 260 | 1.04 ± 0.00 | 0.208 ± 0.005 | 0.1299 | −1.87 |
| 253 | 1.00 ± 0.00 | 0.238 ± 0.006 | 0.1281 | −1.79 |
| 243 | 0.94 ± 0.00 | 0.279 ± 0.006 | 0.1254 | −1.68 |
| 234 | 0.87 ± 0.00 | 0.335 ± 0.007 | 0.1220 | −1.59 |
| 225 | 0.79 ± 0.00 | 0.419 ± 0.010 | 0.1177 | −1.49 |
| 214 | 0.65 ± 0.01 | 0.585 ± 0.018 | 0.1107 | −1.39 |
| 204 | 0.50 ± 0.01 | 0.699 ± 0.014 | 0.1019 | −1.29 |
| 195 | 0.30 ± 0.01 | 0.749 ± 0.032 | 0.0904 | −1.22 |
| 185 | 0.12 ± 0.01 | 0.623 ± 0.037 | 0.0798 | −1.15 |
| 175 | −0.03 ± 0.00 | 0.538 ± 0.020 | 0.0698 | −1.08 |
| 170 | −0.09 ± 0.01 | 0.514 ± 0.021 | 0.0655 | −1.05 |
| 165 | −0.17 ± 0.01 | 0.496 ± 0.030 | 0.0604 | −1.03 |
| 156 | −0.31 ± 0.01 | 0.387 ± 0.017 | 0.0501 | −0.98 |
| 145 | −0.41 ± 0.01 | 0.355 ± 0.040 | 0.0420 | −0.94 |
| 125 | −0.55 ± 0.01 | 0.190 ± 0.013 | 0.0305 | −0.88 |
| 105 | −0.63 ± 0.01 | 0.118 ± 0.010 | 0.0216 | −0.83 |
| 90 | −0.68 ± 0.00 | 0.085 ± 0.008 | 0.0164 | −0.81 |
| 75 | −0.71 ± 0.00 | 0.051 ± 0.006 | 0.0122 | −0.79 |
| 62 | −0.73 ± 0.00 | 0.025 ± 0.003 | 0.0089 | −0.77 |
| 50 | −0.74 ± 0.00 | 0.022 ± 0.003 | 0.0065 | −0.77 |
| 40 | −0.75 ± 0.00 | 0.011 ± 0.001 | 0.0045 | −0.76 |

Order of Si/Ge in those boxes. α is the Warren–Cowley parameter of a shell, with its number of neighbours: negative where unlike neighbours are commoner than by chance. The strongest wave's share of the occupations' variance, and the correlation beyond a quarter of the box along each axis (a root mean square), are near 0 without long-range order. Both leave out the order that comes from each element's preference for kinds of site, which the next table has, so they are also 0 in a crystal that is fully ordered in that way
| T (K) | α at 3.06 Å (3.5) | α at 4.29 Å (0.25) | α at 4.43 Å (0.5) | α at 4.66 Å (1.5) | α at 4.94 Å (4) | Strongest wave | Far along a | Far along b | Far along c |
| --- | --- | --- | --- | --- | --- | --- | --- | --- | --- |
| 40000 | 0.001 | 0.001 | 0.000 | −0.002 | 0.001 | 0.022 | 0.03 | 0.03 | 0.03 |
| 16000 | 0.002 | −0.001 | −0.007 | −0.006 | 0.003 | 0.022 | 0.03 | 0.03 | 0.03 |
| 9000 | 0.007 | −0.017 | −0.006 | −0.004 | 0.009 | 0.022 | 0.03 | 0.03 | 0.03 |
| 6000 | 0.008 | −0.031 | −0.009 | −0.001 | 0.006 | 0.022 | 0.03 | 0.03 | 0.03 |
| 4000 | 0.015 | −0.024 | −0.013 | −0.007 | 0.011 | 0.022 | 0.03 | 0.03 | 0.03 |
| 3000 | 0.021 | −0.037 | −0.016 | −0.007 | 0.019 | 0.022 | 0.03 | 0.03 | 0.03 |
| 2400 | 0.027 | −0.042 | −0.012 | −0.012 | 0.021 | 0.022 | 0.03 | 0.03 | 0.03 |
| 2000 | 0.032 | −0.052 | −0.025 | −0.014 | 0.027 | 0.022 | 0.03 | 0.03 | 0.03 |
| 1700 | 0.038 | −0.049 | −0.028 | −0.015 | 0.032 | 0.022 | 0.03 | 0.03 | 0.03 |
| 1450 | 0.043 | −0.081 | −0.031 | −0.015 | 0.037 | 0.022 | 0.03 | 0.03 | 0.03 |
| 1200 | 0.051 | −0.092 | −0.033 | −0.020 | 0.044 | 0.022 | 0.03 | 0.03 | 0.03 |
| 1050 | 0.060 | −0.092 | −0.038 | −0.021 | 0.052 | 0.022 | 0.03 | 0.03 | 0.03 |
| 900 | 0.070 | −0.094 | −0.038 | −0.026 | 0.061 | 0.022 | 0.03 | 0.03 | 0.03 |
| 780 | 0.079 | −0.109 | −0.043 | −0.024 | 0.069 | 0.022 | 0.03 | 0.03 | 0.03 |
| 680 | 0.090 | −0.119 | −0.051 | −0.030 | 0.081 | 0.022 | 0.03 | 0.03 | 0.03 |
| 600 | 0.104 | −0.136 | −0.052 | −0.031 | 0.095 | 0.023 | 0.03 | 0.03 | 0.03 |
| 520 | 0.116 | −0.137 | −0.052 | −0.035 | 0.108 | 0.023 | 0.03 | 0.03 | 0.03 |
| 450 | 0.132 | −0.162 | −0.065 | −0.033 | 0.127 | 0.024 | 0.03 | 0.03 | 0.03 |
| 390 | 0.155 | −0.158 | −0.062 | −0.034 | 0.147 | 0.025 | 0.03 | 0.03 | 0.03 |
| 340 | 0.177 | −0.158 | −0.065 | −0.031 | 0.168 | 0.026 | 0.03 | 0.03 | 0.03 |
| 300 | 0.201 | −0.145 | −0.066 | −0.023 | 0.193 | 0.028 | 0.03 | 0.03 | 0.03 |
| 260 | 0.242 | −0.127 | −0.051 | 0.000 | 0.231 | 0.032 | 0.03 | 0.03 | 0.04 |
| 253 | 0.253 | −0.117 | −0.047 | 0.007 | 0.241 | 0.034 | 0.04 | 0.04 | 0.04 |
| 243 | 0.268 | −0.114 | −0.039 | 0.021 | 0.255 | 0.036 | 0.04 | 0.04 | 0.04 |
| 234 | 0.289 | −0.097 | −0.022 | 0.039 | 0.276 | 0.041 | 0.04 | 0.04 | 0.04 |
| 225 | 0.314 | −0.078 | −0.004 | 0.063 | 0.300 | 0.047 | 0.05 | 0.04 | 0.05 |
| 214 | 0.355 | −0.053 | 0.032 | 0.104 | 0.342 | 0.064 | 0.07 | 0.05 | 0.08 |
| 204 | 0.405 | −0.023 | 0.077 | 0.161 | 0.396 | 0.093 | 0.12 | 0.07 | 0.11 |
| 195 | 0.466 | 0.000 | 0.125 | 0.226 | 0.463 | 0.151 | 0.25 | 0.09 | 0.18 |
| 185 | 0.519 | 0.029 | 0.178 | 0.283 | 0.524 | 0.191 | 0.38 | 0.11 | 0.19 |
| 175 | 0.569 | 0.056 | 0.220 | 0.337 | 0.575 | 0.240 | 0.47 | 0.14 | 0.24 |
| 170 | 0.589 | 0.061 | 0.237 | 0.362 | 0.595 | 0.268 | 0.49 | 0.15 | 0.30 |
| 165 | 0.617 | 0.120 | 0.274 | 0.397 | 0.623 | 0.261 | 0.55 | 0.16 | 0.25 |
| 156 | 0.670 | 0.185 | 0.342 | 0.463 | 0.677 | 0.289 | 0.65 | 0.19 | 0.28 |
| 145 | 0.703 | 0.215 | 0.379 | 0.498 | 0.709 | 0.315 | 0.71 | 0.21 | 0.31 |
| 125 | 0.747 | 0.264 | 0.437 | 0.546 | 0.751 | 0.343 | 0.81 | 0.23 | 0.33 |
| 105 | 0.779 | 0.293 | 0.493 | 0.581 | 0.778 | 0.369 | 0.85 | 0.25 | 0.35 |
| 90 | 0.799 | 0.315 | 0.527 | 0.608 | 0.793 | 0.383 | 0.88 | 0.26 | 0.37 |
| 75 | 0.813 | 0.341 | 0.549 | 0.622 | 0.804 | 0.391 | 0.90 | 0.27 | 0.38 |
| 62 | 0.820 | 0.340 | 0.552 | 0.626 | 0.813 | 0.400 | 0.91 | 0.27 | 0.39 |
| 50 | 0.825 | 0.326 | 0.554 | 0.628 | 0.819 | 0.406 | 0.93 | 0.28 | 0.40 |
| 40 | 0.826 | 0.304 | 0.561 | 0.622 | 0.825 | 0.410 | 0.94 | 0.28 | 0.41 |

The three sizes side by side, as 4×4×2 / 6×4×4 / 12×4×4 cells, with about 2667 / 448 / 146 kept sweeps at each temperature. A larger box whose energy stays above a smaller one's may have fallen out of equilibrium, and its entropy is then too high
| T (K) | Energy (meV/atom) | Heat capacity (k per shared site) | Strongest wave of Si/Ge |
| --- | --- | --- | --- |
| 40000 | 2.52 / 2.50 / 2.51 | 0.00 / 0.00 / 0.00 | 0.10 / 0.04 / 0.02 |
| 16000 | 2.50 / 2.49 / 2.49 | 0.00 / 0.00 / 0.00 | 0.10 / 0.04 / 0.02 |
| 9000 | 2.48 / 2.47 / 2.46 | 0.00 / 0.00 / 0.00 | 0.10 / 0.04 / 0.02 |
| 6000 | 2.44 / 2.44 / 2.44 | 0.00 / 0.00 / 0.00 | 0.10 / 0.04 / 0.02 |
| 4000 | 2.41 / 2.40 / 2.40 | 0.00 / 0.00 / 0.00 | 0.10 / 0.04 / 0.02 |
| 3000 | 2.37 / 2.36 / 2.36 | 0.00 / 0.00 / 0.00 | 0.10 / 0.04 / 0.02 |
| 2400 | 2.33 / 2.32 / 2.32 | 0.00 / 0.00 / 0.00 | 0.10 / 0.04 / 0.02 |
| 2000 | 2.30 / 2.29 / 2.28 | 0.00 / 0.00 / 0.00 | 0.10 / 0.04 / 0.02 |
| 1700 | 2.26 / 2.25 / 2.24 | 0.01 / 0.01 / 0.01 | 0.10 / 0.04 / 0.02 |
| 1450 | 2.21 / 2.20 / 2.20 | 0.01 / 0.01 / 0.01 | 0.10 / 0.04 / 0.02 |
| 1200 | 2.15 / 2.14 / 2.14 | 0.01 / 0.01 / 0.01 | 0.10 / 0.04 / 0.02 |
| 1050 | 2.10 / 2.09 / 2.09 | 0.02 / 0.02 / 0.01 | 0.10 / 0.04 / 0.02 |
| 900 | 2.03 / 2.02 / 2.02 | 0.02 / 0.02 / 0.02 | 0.10 / 0.04 / 0.02 |
| 780 | 1.96 / 1.95 / 1.95 | 0.03 / 0.03 / 0.03 | 0.10 / 0.04 / 0.02 |
| 680 | 1.89 / 1.88 / 1.88 | 0.03 / 0.03 / 0.03 | 0.10 / 0.04 / 0.02 |
| 600 | 1.81 / 1.80 / 1.79 | 0.04 / 0.04 / 0.05 | 0.10 / 0.04 / 0.02 |
| 520 | 1.72 / 1.71 / 1.70 | 0.06 / 0.05 / 0.06 | 0.11 / 0.04 / 0.02 |
| 450 | 1.61 / 1.59 / 1.59 | 0.07 / 0.07 / 0.07 | 0.11 / 0.04 / 0.02 |
| 390 | 1.49 / 1.48 / 1.47 | 0.09 / 0.09 / 0.09 | 0.11 / 0.04 / 0.02 |
| 340 | 1.36 / 1.35 / 1.35 | 0.12 / 0.12 / 0.11 | 0.11 / 0.05 / 0.03 |
| 300 | 1.24 / 1.22 / 1.22 | 0.15 / 0.15 / 0.15 | 0.12 / 0.05 / 0.03 |
| 260 | 1.06 / 1.05 / 1.04 | 0.22 / 0.21 / 0.21 | 0.13 / 0.06 / 0.03 |
| 253 | 1.01 / 1.01 / 1.00 | 0.26 / 0.25 / 0.24 | 0.13 / 0.06 / 0.03 |
| 243 | 0.94 / 0.94 / 0.94 | 0.32 / 0.30 / 0.28 | 0.14 / 0.06 / 0.04 |
| 234 | 0.88 / 0.87 / 0.87 | 0.37 / 0.38 / 0.33 | 0.15 / 0.07 / 0.04 |
| 225 | 0.78 / 0.76 / 0.79 | 0.49 / 0.54 / 0.42 | 0.17 / 0.08 / 0.05 |
| 214 | 0.63 / 0.60 / 0.65 | 0.66 / 0.66 / 0.58 | 0.20 / 0.11 / 0.06 |
| 204 | 0.45 / 0.42 / 0.50 | 0.74 / 0.80 / 0.70 | 0.24 / 0.14 / 0.09 |
| 195 | 0.28 / 0.26 / 0.30 | 0.73 / 0.67 / 0.75 | 0.28 / 0.17 / 0.15 |
| 185 | 0.12 / 0.10 / 0.12 | 0.58 / 0.55 / 0.62 | 0.32 / 0.21 / 0.19 |
| 175 | −0.04 / −0.04 / −0.03 | 0.54 / 0.60 / 0.54 | 0.38 / 0.24 / 0.24 |
| 170 | −0.10 / −0.12 / −0.09 | 0.50 / 0.64 / 0.51 | 0.40 / 0.26 / 0.27 |
| 165 | −0.17 / −0.20 / −0.17 | 0.47 / 0.61 / 0.50 | 0.43 / 0.25 / 0.26 |
| 156 | −0.27 / −0.32 / −0.31 | 0.41 / 0.51 / 0.39 | 0.47 / 0.29 / 0.29 |
| 145 | −0.37 / −0.43 / −0.41 | 0.35 / 0.34 / 0.36 | 0.50 / 0.31 / 0.31 |
| 125 | −0.51 / −0.56 / −0.55 | 0.25 / 0.17 / 0.19 | 0.56 / 0.34 / 0.34 |
| 105 | −0.65 / −0.63 / −0.63 | 0.23 / 0.12 / 0.12 | 0.62 / 0.36 / 0.37 |
| 90 | −0.72 / −0.69 / −0.68 | 0.14 / 0.09 / 0.09 | 0.65 / 0.39 / 0.38 |
| 75 | −0.75 / −0.71 / −0.71 | 0.04 / 0.05 / 0.05 | 0.66 / 0.40 / 0.39 |
| 62 | −0.76 / −0.73 / −0.73 | 0.01 / 0.04 / 0.02 | 0.67 / 0.40 / 0.40 |
| 50 | −0.76 / −0.74 / −0.74 | 0.00 / 0.02 / 0.02 | 0.67 / 0.41 / 0.41 |
| 40 | −0.76 / −0.75 / −0.75 | 0.00 / 0.02 / 0.01 | 0.67 / 0.41 / 0.41 |
